# A search under pressure: MoXeO3

DFT here is VASP in r²SCAN+rVV10.

S1 at 20 GPa, as DFT relaxed it:
P21/m; a 3.812, b 3.704, c 10.199, α 90.0, β 98.6, γ 90.0
Mo 2e 0.133 0.750 0.630
Xe 2e 0.706 0.250 0.890
O 2e 0.161 0.750 0.794
O 2e 0.580 0.750 0.608
O 2e 0.037 0.250 0.589
Mo has 5 O at 1.66–2.09 Å, not counting any longer bonds; Xe has 5 O at 2.81–3.19 Å.

VASP's OSZICAR for S1 at 20 GPa, and the stress from its OUTCAR, to which the script adds a correction for the finite basis (the Pulay stress):
       N       E                     dE             d eps       ncg     rms          rms(c)
DAV:   1    -0.148963450371E+03   -0.14896E+03   -0.21067E+00  6424   0.152E+01    0.436E+00
DAV:   2    -0.148695357200E+03    0.26809E+00   -0.96792E-01  7456   0.200E+01    0.379E+00
DAV:   3    -0.148486679016E+03    0.20868E+00   -0.15038E-01  7160   0.838E+00    0.646E-01
DAV:   4    -0.148488095603E+03   -0.14166E-02   -0.50661E-02  6720   0.181E+00    0.368E-01
DAV:   5    -0.148488538721E+03   -0.44312E-03   -0.54911E-03  7312   0.656E-01    0.197E-01
DAV:   6    -0.148488399093E+03    0.13963E-03   -0.86602E-04  6440   0.428E-01    0.678E-02
DAV:   7    -0.148488375339E+03    0.23754E-04   -0.32553E-04  7152   0.194E-01    0.330E-02
DAV:   8    -0.148488369813E+03    0.55261E-05   -0.43366E-05  6200   0.727E-02    0.122E-02
DAV:   9    -0.148488369236E+03    0.57693E-06   -0.82306E-06  4480   0.375E-02
   1 F= -.14848837E+03 E0= -.14848837E+03  d E =-.152948E-52
  in kB     197.70942   197.26137   196.40273     0.00000     0.00000    -0.02879
  external pressure =      197.12 kB  Pullay stress =        0.00 kB

S16 at 20 GPa, as DFT relaxed it:
Cm; a 40.430, b 7.425, c 3.797, α 90.0, β 91.6, γ 90.0
Mo 4b 0.459 0.250 0.798
Mo 2a 0.024 0.500 0.680
Mo 4b 0.209 0.250 0.320
Mo 2a 0.274 0.000 0.184
Mo 2a 0.024 0.000 0.790
Mo 2a 0.274 0.500 0.184
Xe 2a 0.394 0.000 0.249
Xe 4b 0.089 0.750 0.256
Xe 2a 0.144 0.000 0.771
Xe 4b 0.339 0.250 0.733
Xe 2a 0.394 0.500 0.249
Xe 2a 0.144 0.500 0.772
O 2a 0.065 0.500 0.743
O 4b 0.418 0.250 0.750
O 4b 0.014 0.750 0.744
O 4b 0.464 0.250 0.258
O 2a 0.019 0.500 0.219
O 2a 0.469 0.000 0.730
O 2a 0.315 0.000 0.232
O 4b 0.168 0.250 0.272
O 4b 0.264 0.250 0.258
O 4b 0.215 0.250 0.779
O 2a 0.268 0.000 0.725
O 2a 0.219 0.000 0.247
O 2a 0.065 0.000 0.754
O 2a 0.019 0.000 0.254
O 2a 0.469 0.500 0.736
O 2a 0.315 0.500 0.232
O 2a 0.268 0.500 0.725
O 2a 0.219 0.500 0.247
Mo has 5 O at 1.66–2.07 Å, not counting any longer bonds; Xe has 5 O at 2.81–3.20 Å.

VASP's OSZICAR for S16 at 20 GPa, and the stress from its OUTCAR, to which the script adds a correction for the finite basis (the Pulay stress):
       N       E                     dE             d eps       ncg     rms          rms(c)
DAV:   1    -0.594418899577E+03   -0.59442E+03   -0.81058E+00  5960   0.164E+01    0.466E+00
DAV:   2    -0.594032354346E+03    0.38655E+00   -0.15488E+00  6002   0.132E+01    0.384E+00
DAV:   3    -0.593862250056E+03    0.17010E+00   -0.22644E-01  6200   0.473E+00    0.131E+00
DAV:   4    -0.593857884723E+03    0.43653E-02   -0.80330E-02  6266   0.159E+00    0.833E-01
DAV:   5    -0.593860008630E+03   -0.21239E-02   -0.30093E-02  6352   0.104E+00    0.432E-01
DAV:   6    -0.593859228162E+03    0.78047E-03   -0.64057E-03  6450   0.641E-01    0.194E-01
DAV:   7    -0.593858925172E+03    0.30299E-03   -0.20882E-03  6272   0.437E-01    0.132E-01
DAV:   8    -0.593858747301E+03    0.17787E-03   -0.72454E-04  6272   0.201E-01    0.684E-02
DAV:   9    -0.593858750008E+03   -0.27065E-05   -0.11833E-04  5752   0.864E-02
   1 F= -.59385875E+03 E0= -.59385813E+03  d E =-.124794E-02
  in kB     197.42990   197.09088   196.82192    -0.00000    -0.00000    -0.02619
  external pressure =      197.11 kB  Pullay stress =        0.00 kB

S9 at 20 GPa, as DFT relaxed it:
P-1; a 3.798, b 7.426, c 20.547, α 100.4, β 91.0, γ 90.0
Mo 2i 0.435 0.091 0.934
Mo 2i 0.448 0.409 0.066
Mo 2i 0.072 0.843 0.435
Mo 2i 0.072 0.343 0.435
Xe 2i 0.981 0.276 0.805
Xe 2i 0.019 0.223 0.196
Xe 2i 0.530 0.528 0.305
Xe 2i 0.471 0.972 0.694
O 2i 0.508 0.449 0.147
O 2i 0.480 0.051 0.853
O 2i 0.501 0.147 0.044
O 2i 0.976 0.098 0.945
O 2i 0.987 0.402 0.055
O 2i 0.493 0.353 0.956
O 2i 0.972 0.199 0.647
O 2i 0.003 0.897 0.545
O 2i 0.530 0.848 0.446
O 2i 0.972 0.698 0.647
O 2i 0.003 0.397 0.544
O 2i 0.530 0.348 0.446
Mo has 5 O at 1.66–2.07 Å, not counting any longer bonds; Xe has 5 O at 2.81–3.20 Å.

VASP's OSZICAR for S9 at 20 GPa, and the stress from its OUTCAR, to which the script adds a correction for the finite basis (the Pulay stress):
       N       E                     dE             d eps       ncg     rms          rms(c)
DAV:   1    -0.615243325796E+03   -0.61524E+03   -0.32054E+01 33640   0.518E+01    0.234E+01
DAV:   2    -0.631224610522E+03   -0.15981E+02   -0.87045E+01 32912   0.655E+01    0.514E+01
DAV:   3    -0.597331596799E+03    0.33893E+02   -0.15062E+02 32760   0.536E+01    0.136E+01
DAV:   4    -0.595691930692E+03    0.16397E+01   -0.19346E+01 29696   0.163E+01    0.724E+00
DAV:   5    -0.595158579447E+03    0.53335E+00   -0.30081E+00 29880   0.750E+00    0.486E+00
DAV:   6    -0.594864328580E+03    0.29425E+00   -0.37788E-01 30520   0.477E+00    0.441E+00
DAV:   7    -0.594436733767E+03    0.42759E+00   -0.25667E-01 31016   0.300E+00    0.310E+00
DAV:   8    -0.594090187507E+03    0.34655E+00   -0.27914E-01 32104   0.382E+00    0.159E+00
DAV:   9    -0.593983334552E+03    0.10685E+00   -0.26757E-01 30184   0.233E+00    0.923E-01
DAV:  10    -0.593970146166E+03    0.13188E-01   -0.50072E-02 29760   0.945E-01    0.921E-01
DAV:  11    -0.593970294024E+03   -0.14786E-03   -0.29548E-03 28816   0.217E-01    0.931E-01
DAV:  12    -0.593949746376E+03    0.20548E-01   -0.40488E-03 33704   0.655E-01    0.856E-01
DAV:  13    -0.593873555958E+03    0.76190E-01   -0.64822E-02 32552   0.268E+00    0.361E-01
DAV:  14    -0.593878449197E+03   -0.48932E-02   -0.47899E-02 28168   0.600E-01    0.350E-01
DAV:  15    -0.593877935808E+03    0.51339E-03   -0.16182E-03 27200   0.131E-01    0.343E-01
DAV:  16    -0.593877821717E+03    0.11409E-03   -0.92577E-05 22600   0.379E-02    0.340E-01
DAV:  17    -0.593877050184E+03    0.77153E-03   -0.33698E-05 15160   0.478E-02    0.326E-01
DAV:  18    -0.593869011499E+03    0.80387E-02   -0.95958E-03 30832   0.579E-01    0.187E-01
DAV:  19    -0.593867784935E+03    0.12266E-02   -0.49045E-03 29184   0.266E-01    0.188E-01
DAV:  20    -0.593867760781E+03    0.24154E-04   -0.10842E-03 24960   0.125E-01    0.177E-01
DAV:  21    -0.593867666764E+03    0.94017E-04   -0.61207E-05 22696   0.379E-02    0.162E-01
DAV:  22    -0.593865747726E+03    0.19190E-02   -0.16413E-03 31760   0.441E-01    0.117E-01
DAV:  23    -0.593865628190E+03    0.11954E-03   -0.19249E-03 27704   0.157E-01    0.642E-02
DAV:  24    -0.593865487764E+03    0.14043E-03   -0.14304E-04 23928   0.919E-02    0.627E-02
DAV:  25    -0.593865421425E+03    0.66338E-04   -0.28873E-04 26472   0.896E-02    0.326E-02
DAV:  26    -0.593865425722E+03   -0.42970E-05   -0.10236E-04 22168   0.416E-02
   1 F= -.59386543E+03 E0= -.59386196E+03  d E =-.693420E-02
  in kB     196.79631   197.05575   196.97219     0.01793     0.06106     0.08664
  external pressure =      196.94 kB  Pullay stress =        0.00 kB

S206 at 20 GPa, as DFT relaxed it:
Pca21; a 5.232, b 11.630, c 4.728, α 90.0, β 90.0, γ 90.0
Mo 4a 0.954 0.886 0.678
Xe 4a 0.500 0.394 0.106
O 4a 0.119 0.011 0.514
O 4a 0.666 0.811 0.874
O 4a 0.317 0.807 0.327
Mo has 5 O at 1.67–2.02 Å, not counting any longer bonds; Xe has 4 O at 2.84–3.15 Å.

VASP's OSZICAR for S206 at 20 GPa, and the stress from its OUTCAR, to which the script adds a correction for the finite basis (the Pulay stress):
       N       E                     dE             d eps       ncg     rms          rms(c)
DAV:   1    -0.297142125243E+03   -0.29714E+03   -0.40806E+00  5224   0.156E+01    0.244E+00
DAV:   2    -0.297043793510E+03    0.98332E-01   -0.33260E-01  5432   0.904E+00    0.120E+00
DAV:   3    -0.297047166189E+03   -0.33727E-02   -0.66914E-02  5888   0.183E+00    0.751E-01
DAV:   4    -0.297048132212E+03   -0.96602E-03   -0.89156E-03  6016   0.889E-01    0.291E-01
DAV:   5    -0.297047925072E+03    0.20714E-03   -0.17083E-03  6092   0.397E-01    0.964E-02
DAV:   6    -0.297047842788E+03    0.82283E-04   -0.53156E-04  6240   0.229E-01    0.490E-02
DAV:   7    -0.297047845764E+03   -0.29760E-05   -0.14694E-04  5320   0.668E-02    0.317E-02
DAV:   8    -0.297047849206E+03   -0.34415E-05   -0.11770E-05  3224   0.368E-02
   1 F= -.29704785E+03 E0= -.29704785E+03  d E =-.163713E-23
  in kB     196.92358   197.47938   197.25523     0.00000     0.00000     0.00000
  external pressure =      197.22 kB  Pullay stress =        0.00 kB

Xe at 20 GPa, as DFT relaxed it:
P63/mmc; a 3.498, b 3.498, c 5.716, α 90.0, β 90.0, γ 120.0
Xe 2d 0.333 0.667 0.750
Xe has 12 neighbours at 3.50 Å.

VASP's OSZICAR for Xe at 20 GPa, and the stress from its OUTCAR, to which the script adds a correction for the finite basis (the Pulay stress):
       N       E                     dE             d eps       ncg     rms          rms(c)
DAV:   1    -0.451710835279E+02   -0.45171E+02   -0.45035E-01  3760   0.327E+00    0.671E-01
DAV:   2    -0.451716128193E+02   -0.52929E-03   -0.61057E-03  3992   0.378E-01    0.431E-01
DAV:   3    -0.451719685485E+02   -0.35573E-03   -0.99962E-04  3776   0.170E-01    0.252E-02
DAV:   4    -0.451719637131E+02    0.48354E-05   -0.47255E-05  4000   0.280E-02    0.164E-02
DAV:   5    -0.451719759876E+02   -0.12275E-04   -0.82814E-06  3888   0.146E-02    0.157E-03
DAV:   6    -0.451719756365E+02    0.35109E-06   -0.11715E-07  3104   0.174E-03
   1 F= -.45171976E+02 E0= -.45171976E+02  d E =-.534133E-12
  in kB     199.60166   199.60166   200.28471     0.00000     0.00000     0.00000
  external pressure =      199.83 kB  Pullay stress =        0.00 kB

MoO3 at 20 GPa, as DFT relaxed it:
Pnma; a 11.901, b 3.642, c 3.748, α 90.0, β 90.0, γ 90.0
Mo 4c 0.115 0.250 0.071
O 4c 0.073 0.750 0.995
O 4c 0.089 0.250 0.529
O 4c 0.254 0.250 0.022
Mo has 5 O at 1.67–2.06 Å, not counting any longer bonds.

VASP's OSZICAR for MoO3 at 20 GPa, and the stress from its OUTCAR, to which the script adds a correction for the finite basis (the Pulay stress):
       N       E                     dE             d eps       ncg     rms          rms(c)
DAV:   1    -0.207554904138E+03   -0.20755E+03   -0.30348E+00  7242   0.156E+01    0.313E+00
DAV:   2    -0.207378076479E+03    0.17683E+00   -0.59568E-01  8176   0.116E+01    0.261E+00
DAV:   3    -0.207321067364E+03    0.57009E-01   -0.84909E-02  8462   0.413E+00    0.790E-01
DAV:   4    -0.207320944143E+03    0.12322E-03   -0.14496E-02  8408   0.127E+00    0.420E-01
DAV:   5    -0.207321074298E+03   -0.13016E-03   -0.32442E-03  8570   0.595E-01    0.113E-01
DAV:   6    -0.207321066580E+03    0.77180E-05   -0.38965E-04  8136   0.214E-01    0.461E-02
DAV:   7    -0.207321052507E+03    0.14072E-04   -0.16778E-04  7776   0.927E-02    0.168E-02
DAV:   8    -0.207321049611E+03    0.28968E-05   -0.52549E-06  3692   0.305E-02
   1 F= -.20732105E+03 E0= -.20732105E+03  d E =-.380616E-14
  in kB     195.79103   195.70158   195.45109     0.00000    -0.00000     0.00000
  external pressure =      195.65 kB  Pullay stress =        0.00 kB
